# Self-consistent phonons for F1-1: Lu6GeAu

Its self-consistent runs, the preliminary ones and those for corrections included. Energies and band edges depend on the cutoff and k-points, and different programs and functionals share no zero
| Program | Functional | Cutoff (eV) | Cell | Å³/atom | k-points | Energy (eV) | Pressure (GPa) | Largest force (eV/Å) |
| --- | --- | --- | --- | --- | --- | --- | --- | --- |
| Our DFT code | r2scan+rvv10 | 500 | Lu24Au4Ge4 | 25.677 | 6 | −423646.01611 | −0.590 | 0.0323 |
| Our DFT code | r2scan+rvv10 | 500 | Lu24Au4Ge4 | 25.456 | 16 | −423646.01067 | −0.003 | 0.0066 |
| Our DFT code | r2scan+rvv10 | 500 | Lu24Au4Ge4 | 25.456 | 30 | −423646.00811 | −0.001 | 0.0124 |
| Our DFT code | r2scan+rvv10 | 500 | Lu24Au4Ge4 | 25.456 | 16 | −423646.01897 | 0.022 | 0.0332 |
| Our DFT code | r2scan+rvv10 | 500 | Lu24Au4Ge4 | 26.291 | 16 | −423641.03766 | −0.421 | 3.3294 |
| Our DFT code | r2scan+rvv10 | 500 | Lu24Au4Ge4 | 26.291 | 16 | −423641.88538 | 0.169 | 2.7754 |
| Our DFT code | r2scan+rvv10 | 500 | Lu24Au4Ge4 | 26.291 | 16 | −423642.29423 | −0.389 | 2.0397 |
| Our DFT code | r2scan+rvv10 | 500 | Lu24Au4Ge4 | 26.291 | 16 | −423641.80582 | −0.150 | 2.3140 |
| Our DFT code | r2scan+rvv10 | 500 | Lu24Au4Ge4 | 26.291 | 16 | −423642.45487 | −0.212 | 1.9462 |
| Our DFT code | r2scan+rvv10 | 500 | Lu24Au4Ge4 | 26.291 | 16 | −423642.26632 | −0.793 | 3.1356 |
| Our DFT code | r2scan+rvv10 | 500 | Lu24Au4Ge4 | 26.291 | 16 | −423641.67281 | 0.342 | 3.8766 |
| Our DFT code | r2scan+rvv10 | 500 | Lu24Au4Ge4 | 26.291 | 16 | −423641.70382 | −0.124 | 3.3561 |
| Our DFT code | r2scan+rvv10 | 500 | Lu24Au4Ge4 | 26.291 | 16 | −423641.68481 | −1.139 | 2.3271 |
| Our DFT code | r2scan+rvv10 | 500 | Lu24Au4Ge4 | 26.291 | 16 | −423641.53162 | −0.492 | 2.6921 |
| Our DFT code | r2scan+rvv10 | 500 | Lu24Au4Ge4 | 26.291 | 16 | −423641.98849 | −0.949 | 2.0857 |
| Our DFT code | r2scan+rvv10 | 500 | Lu24Au4Ge4 | 26.291 | 16 | −423642.06519 | −0.549 | 2.7513 |
| Our DFT code | r2scan+rvv10 | 500 | Lu24Au4Ge4 | 26.291 | 16 | −423642.45409 | −0.617 | 1.7748 |
| Our DFT code | r2scan+rvv10 | 500 | Lu24Au4Ge4 | 26.291 | 16 | −423642.40452 | −0.505 | 2.2912 |

Further known sources of error: the form of the fit or interpolation.
